# Phonons of ZrSe3 in DFT: Zr5Se4Xe12N24Cl12

Calculated with VASP (r²SCAN+rVV10) and phonopy.

## The displacements

| Run | Atom | Displacement (Å) | Energy above the undisplaced cell (meV) | Restoring force over displacement (eV/Å²) | Electronic steps |
| --- | --- | --- | --- | --- | --- |
| 1 | Se 1 | 0.0055 0.0148 0.0123 | 0.83 | 4.034 | 10 |
| 2 | Se 1 | 0.0200 0.0000 0.0000 | 1.90 | 15.002 | 10 |
| 3 | Se 13 | 0.0055 0.0148 0.0123 | 1.58 | 5.683 | 10 |
| 4 | Se 13 | 0.0200 0.0000 0.0000 | 3.87 | 14.284 | 10 |
| 5 | Se 25 | 0.0055 0.0148 0.0123 | 1.75 | 7.884 | 10 |
| 6 | Se 25 | 0.0200 0.0000 0.0000 | 1.49 | 7.742 | 10 |
| 7 | Zr 37 | 0.0055 0.0148 0.0123 | 2.40 | 12.967 | 10 |
| 8 | Zr 37 | 0.0200 0.0000 0.0000 | 2.18 | 10.396 | 10 |
| 9 | Se 1 | −0.0055 −0.0148 −0.0123 | 0.82 | 4.219 | 10 |
| 10 | Se 1 | −0.0200 0.0000 −0.0000 | 3.87 | 13.938 | 10 |
| 11 | Se 13 | −0.0055 −0.0148 −0.0123 | 0.77 | 6.013 | 10 |
| 12 | Se 13 | −0.0200 0.0000 −0.0000 | 2.04 | 15.351 | 10 |
| 13 | Se 25 | −0.0055 −0.0148 −0.0123 | 1.34 | 7.562 | 10 |
| 14 | Se 25 | −0.0200 0.0000 −0.0000 | 1.60 | 7.752 | 10 |
| 15 | Zr 37 | −0.0055 −0.0148 −0.0123 | 2.76 | 12.818 | 10 |
| 16 | Zr 37 | −0.0200 0.0000 −0.0000 | 1.97 | 10.453 | 10 |

## The run that the report quotes

```
DAV:   4    -0.861562534135E+03    0.14373E-02   -0.19424E-01  5168   0.985E-01    0.494E-01
DAV:   5    -0.861555470690E+03    0.70634E-02   -0.94537E-02  4952   0.663E-01    0.201E-01
DAV:   6    -0.861553925388E+03    0.15453E-02   -0.85454E-03  4864   0.282E-01    0.491E-02
DAV:   7    -0.861554087054E+03   -0.16167E-03   -0.17714E-03  5232   0.757E-02    0.142E-02
DAV:   8    -0.861554099560E+03   -0.12506E-04   -0.71104E-05  4912   0.225E-02    0.144E-02
DAV:   9    -0.861554088975E+03    0.10585E-04   -0.40629E-05  5440   0.145E-02    0.231E-03
DAV:  10    -0.861554090148E+03   -0.11722E-05   -0.50702E-06  3600   0.536E-03
   1 F= -.86155409E+03 E0= -.86155409E+03  d E =-.457463E-15
```

```
  FREE ENERGIE OF THE ION-ELECTRON SYSTEM (eV)
  ---------------------------------------------------
  free  energy   TOTEN  =      -861.55409015 eV

  energy  without entropy=     -861.55409015  energy(sigma->0) =     -861.55409015
 POSITION                                       TOTAL-FORCE (eV/Angst)
 -----------------------------------------------------------------------------------
     11.07119      8.48073      3.14768        -0.170913     -0.000000     -0.020425
     11.07119      4.71152      3.14768         0.050408      0.000623     -0.024566
     11.07119      0.94230      3.14768         0.050408     -0.000623     -0.024566
      5.63681      8.48073      3.14145         0.054029      0.000000     -0.026938
      5.63681      4.71152      3.14145         0.052417     -0.000394     -0.025550
      5.63681      0.94230      3.14145         0.052417      0.000394     -0.025550
      3.97593     10.36534      6.28810        -0.051839      0.000119      0.024403
      3.97593      6.59612      6.28810        -0.051839     -0.000119      0.024403
      3.97593      2.82691      6.28810        -0.052547     -0.000000      0.025405
      9.41031     10.36534      6.29433        -0.052980     -0.000131      0.025592
      9.41031      6.59612      6.29433        -0.052980      0.000131      0.025592
      9.41031      2.82691      6.29433        -0.052599      0.000000      0.025401
      2.53123      8.48073      3.07730         0.258111     -0.000000      0.028776
      2.55123      4.71152      3.07732        -0.046216      0.001213     -0.012100
      2.55123      0.94230      3.07732        -0.046216     -0.001213     -0.012100
      7.98561      8.48073      3.08355        -0.068810     -0.000000     -0.008261
      7.98561      4.71152      3.08355        -0.048807     -0.000118     -0.013233
      7.98561      0.94230      3.08355        -0.048807      0.000118     -0.013233
     12.49589     10.36534      6.35846         0.048101     -0.000224      0.011536
     12.49589      6.59612      6.35846         0.048101      0.000224      0.011536
     12.49589      2.82691      6.35846         0.048836     -0.000000      0.012770
      7.06151     10.36534      6.35223         0.048934      0.000162      0.013034
      7.06151      6.59612      6.35223         0.048934     -0.000162      0.013034
      7.06151      2.82691      6.35223         0.049702     -0.000000      0.013270
     10.96874      8.48073      8.92251         0.002395      0.000000     -0.016478
     10.96874      4.71152      8.92251         0.001956     -0.000178     -0.016293
     10.96874      0.94230      8.92251         0.001956      0.000178     -0.016293
      5.53436      8.48073      8.91628         0.000442     -0.000000     -0.016017
      5.53436      4.71152      8.91628         0.004507     -0.000663     -0.016810
      5.53436      0.94230      8.91628         0.004507      0.000663     -0.016810
      4.07838     10.36534      0.51327        -0.004608     -0.003709      0.022066
      4.07838      6.59612      0.51327        -0.004608      0.003709      0.022066
      4.07838      2.82691      0.51327        -0.002689      0.000000      0.016006
      9.51276     10.36534      0.51949        -0.002389      0.002368      0.011964
      9.51276      6.59612      0.51949        -0.002389     -0.002368      0.011964
      9.51276      2.82691      0.51949        -0.002054      0.000000      0.015822
      1.35554     10.36534      1.47709        -0.036424      0.028128     -0.010636
      1.35554      6.59612      1.47709        -0.036424     -0.028128     -0.010636
      1.35554      2.82691      1.47709        -0.005054     -0.000000      0.017253
      6.78991     10.36534      1.48332        -0.005178     -0.001043      0.018590
      6.78991      6.59612      1.48332        -0.005178      0.001043      0.018590
      6.78991      2.82691      1.48332        -0.005383      0.000000      0.018438
     13.69158      8.48073      7.95869         0.005299      0.000000     -0.014541
     13.69158      4.71152      7.95869         0.005385      0.000536     -0.016713
     13.69158      0.94230      7.95869         0.005385     -0.000536     -0.016713
      8.25721      8.48073      7.95246         0.005840      0.000000     -0.017392
      8.25721      4.71152      7.95246         0.004431     -0.000838     -0.017826
      8.25721      0.94230      7.95246         0.004431      0.000838     -0.017826
 -----------------------------------------------------------------------------------
    total drift:                                0.000083     -0.000000      0.000118
```

## Frequencies at the wave vectors that the supercell holds, in THz

(−0.333, 0.000, 0.000): 1.35 1.37 2.04 2.12 2.45 2.59 3.37 3.56 3.65 3.96 4.37 4.47 4.76 4.78 5.21 5.30 5.99 6.10 6.13 6.18 6.92 7.28 8.83 8.93

(0.000, 0.500, 0.500): 1.42 1.49 1.67 1.77 2.53 2.62 2.73 2.80 2.96 3.05 3.86 3.87 4.64 4.71 5.34 5.37 5.54 5.55 6.56 6.60 7.18 7.28 9.32 9.44

(0.333, 0.500, 0.500): 2.38 2.38 2.71 2.71 2.87 2.96 3.34 3.40 3.99 4.05 4.49 4.50 4.95 4.96 5.24 5.30 5.94 6.01 6.21 6.22 7.11 7.12 9.18 9.24

Further known sources of error: the phonons' missing dipole–dipole term.
